# Searches of neighbouring compositions: Na8Li7Ga7Cu8Br30

DFT here is VASP in r²SCAN+rVV10. “The potential” is a learned interatomic potential.

NaLiGaCuBr4, as DFT relaxed it:
Cm; a 13.246, b 4.012, c 22.150, α 90.0, β 101.7, γ 90.0
Na 2a 0.274 0.000 0.744
Na 2a 0.997 0.000 0.642
Na 2a 0.199 0.500 0.549
Li 2a 0.111 0.000 0.397
Li 2a 0.904 0.500 0.478
Li 2a 0.817 0.000 0.320
Ga 2a 0.148 0.000 0.936
Ga 2a 0.010 0.500 0.227
Ga 2a 0.922 0.500 0.095
Cu 2a 0.331 0.500 0.926
Cu 2a 0.023 0.500 0.836
Cu 2a 0.712 0.500 0.175
Br 2a 0.952 0.000 0.770
Br 2a 0.444 0.000 0.926
Br 2a 0.152 0.500 0.667
Br 2a 0.204 0.500 0.833
Br 2a 0.755 0.000 0.426
Br 2a 0.854 0.500 0.584
Br 2a 0.953 0.500 0.345
Br 2a 0.042 0.000 0.498
Br 2a 0.576 0.500 0.089
Br 2a 0.657 0.500 0.282
Br 2a 0.768 0.000 0.019
Br 2a 0.819 0.000 0.198
Na has 6 Br at 2.80–3.37 Å; Li has 5 or 6 Br at 2.57–2.96 Å; Ga has 4 to 6 Br at 2.86–3.33 Å; Cu has 4 Br at 2.34–2.62 Å.

The relaxation of NaLiGaCuBr4 on the coarser k-mesh, printed by the script:
step   energy/eV  volume/Å³  force/(eV/Å)  pressure/GPa  cycles
   1  -269.02099    581.611        0.1425        -0.313       6
   2  -269.02525    570.055         0.148         0.159      16
   3  -269.07768    571.944        0.0682           0.1      21
   4   -269.0943    573.753        0.0726          0.03      27
   5  -269.09966    574.527        0.0376         0.071      12
   6  -269.10095    576.304        0.0299        -0.025      13

VASP's OSZICAR for NaLiGaCuBr4, on the final 6×4×1 k-mesh:
       N       E                     dE             d eps       ncg     rms          rms(c)
DAV:   1     0.181734352703E+04    0.18173E+04   -0.92098E+04  3504   0.172E+03
DAV:   2     0.100688344998E+02   -0.18073E+04   -0.17028E+04  4280   0.474E+02
DAV:   3    -0.277677178866E+03   -0.28775E+03   -0.27815E+03  4332   0.218E+02
DAV:   4    -0.306426501363E+03   -0.28749E+02   -0.28466E+02  5464   0.672E+01
DAV:   5    -0.307078132796E+03   -0.65163E+00   -0.64764E+00  4456   0.107E+01
DAV:   6    -0.307153045073E+03   -0.74912E-01   -0.74858E-01  6808   0.274E+00    0.156E+01
DAV:   7    -0.270596907213E+03    0.36556E+02   -0.15307E+01  4416   0.218E+01    0.119E+01
DAV:   8    -0.270352408947E+03    0.24450E+00   -0.82781E-01  5144   0.326E+00    0.114E+01
DAV:   9    -0.269059875880E+03    0.12925E+01   -0.49452E+00  5048   0.119E+01    0.574E+00
DAV:  10    -0.269627726753E+03   -0.56785E+00   -0.30061E+00  4664   0.624E+00    0.440E+00
DAV:  11    -0.269534969347E+03    0.92757E-01   -0.46113E-01  4544   0.365E+00    0.410E+00
DAV:  12    -0.269612907125E+03   -0.77938E-01   -0.41631E-02  6096   0.127E+00    0.443E+00
DAV:  13    -0.269480590147E+03    0.13232E+00   -0.33607E-02  5720   0.212E+00    0.436E+00
DAV:  14    -0.269332264067E+03    0.14833E+00   -0.45431E-01  5984   0.628E+00    0.568E+00
DAV:  15    -0.269150012325E+03    0.18225E+00   -0.14338E+00  4564   0.609E+00    0.461E+00
DAV:  16    -0.269177036575E+03   -0.27024E-01   -0.40978E-01  4528   0.248E+00    0.385E+00
DAV:  17    -0.269166972320E+03    0.10064E-01   -0.56065E-02  5716   0.740E-01    0.187E+00
DAV:  18    -0.269161546574E+03    0.54257E-02   -0.61141E-03  5744   0.245E-01    0.157E+00
DAV:  19    -0.269153628133E+03    0.79184E-02   -0.19481E-03  5848   0.271E-01    0.156E+00
DAV:  20    -0.269141701672E+03    0.11926E-01   -0.10484E-02  5504   0.626E-01    0.184E+00
DAV:  21    -0.269134888627E+03    0.68130E-02   -0.13009E-02  5412   0.753E-01    0.207E+00
DAV:  22    -0.269125983138E+03    0.89055E-02   -0.90177E-03  5144   0.362E-01    0.171E+00
DAV:  23    -0.269119191366E+03    0.67918E-02   -0.17679E-02  5204   0.469E-01    0.969E-01
DAV:  24    -0.269119403834E+03   -0.21247E-03   -0.74967E-03  5480   0.401E-01    0.270E-01
DAV:  25    -0.269119596888E+03   -0.19305E-03   -0.13861E-03  6028   0.189E-01    0.158E-01
DAV:  26    -0.269119882906E+03   -0.28602E-03   -0.69265E-04  4112   0.101E-01    0.217E-01
DAV:  27    -0.269120186377E+03   -0.30347E-03   -0.10840E-03  5644   0.136E-01    0.927E-01
DAV:  28    -0.269119769166E+03    0.41721E-03   -0.27179E-04  4432   0.663E-02    0.887E-01
DAV:  29    -0.269119561904E+03    0.20726E-03   -0.37452E-04  4724   0.686E-02    0.884E-01
DAV:  30    -0.269119476062E+03    0.85842E-04   -0.54659E-04  5256   0.887E-02    0.437E-01
DAV:  31    -0.269119498663E+03   -0.22601E-04   -0.19619E-04  4656   0.364E-02    0.359E-01
DAV:  32    -0.269119501972E+03   -0.33093E-05   -0.19439E-05  3976   0.179E-02
   1 F= -.26911950E+03 E0= -.26911950E+03  d E =-.195199E-22

NaGaBr4, as DFT relaxed it:
Pnma; a 13.679, b 7.418, c 7.332, α 90.0, β 90.0, γ 90.0
Na 4c 0.154 0.750 0.548
Ga 4c 0.899 0.750 0.702
Br 4c 0.038 0.750 0.884
Br 4c 0.948 0.750 0.395
Br 8d 0.299 0.500 0.735
Na has 6 Br at 2.93–3.04 Å; Ga has 4 Br at 2.32–2.35 Å.

The relaxation of NaGaBr4 on the coarser k-mesh, printed by the script:
step   energy/eV  volume/Å³  force/(eV/Å)  pressure/GPa  cycles
   1  -295.96281    791.128        0.1281        -0.432      21
   2  -296.01134    775.406        0.1365        -0.259      10
   3   -296.0536    758.025        0.0791        -0.112      10
   4  -296.06585    740.705        0.0145          0.06      12
   5  -296.06682    744.003        0.0058         0.012      11

VASP's OSZICAR for NaGaBr4, on the final 3×3×2 k-mesh:
       N       E                     dE             d eps       ncg     rms          rms(c)
DAV:   1    -0.296184670853E+03   -0.29618E+03   -0.47257E+00  2336   0.119E+01    0.548E+00
DAV:   2    -0.296113540471E+03    0.71130E-01   -0.37600E-01  2824   0.644E+00    0.340E+00
DAV:   3    -0.296119092981E+03   -0.55525E-02   -0.17134E-01  3000   0.172E+00    0.249E+00
DAV:   4    -0.296119738426E+03   -0.64545E-03   -0.14752E-02  3576   0.349E-01    0.299E+00
DAV:   5    -0.296117491250E+03    0.22472E-02   -0.97869E-03  3048   0.772E-01    0.239E+00
DAV:   6    -0.296115924859E+03    0.15664E-02   -0.49107E-03  3752   0.188E-01    0.148E+00
DAV:   7    -0.296115664333E+03    0.26053E-03   -0.24450E-04  3176   0.697E-02    0.135E+00
DAV:   8    -0.296114698182E+03    0.96615E-03   -0.52268E-04  2976   0.116E-01    0.829E-01
DAV:   9    -0.296114155213E+03    0.54297E-03   -0.49776E-04  3016   0.762E-02    0.387E-01
DAV:  10    -0.296114381789E+03   -0.22658E-03   -0.43775E-05  2664   0.400E-02    0.535E-01
DAV:  11    -0.296113406643E+03    0.97515E-03   -0.15564E-04  2832   0.839E-02    0.285E-01
DAV:  12    -0.296114026758E+03   -0.62011E-03   -0.49663E-05  2448   0.465E-02    0.259E-01
DAV:  13    -0.296113866419E+03    0.16034E-03   -0.55426E-06  1792   0.155E-02    0.135E-01
DAV:  14    -0.296113769140E+03    0.97279E-04   -0.82104E-06  1792   0.930E-03    0.599E-02
DAV:  15    -0.296113725198E+03    0.43942E-04   -0.32803E-06  1792   0.878E-03    0.261E-02
DAV:  16    -0.296113706160E+03    0.19038E-04   -0.20109E-06  1784   0.729E-03    0.127E-02
DAV:  17    -0.296113701017E+03    0.51434E-05   -0.12812E-06  1752   0.736E-03
   1 F= -.29611370E+03 E0= -.29611370E+03  d E =-.504175E-13

The lowest states of the two searches for NaLiGaCuBr4, in the potential:
group  atoms  Å³/atom  meV/atom
Cm        24    24.23       0.0
Cm        24    24.15       1.6
P1        48    24.56       1.8
P1        24    24.84       2.5
Cm        24    23.95       2.6
Cm        24    24.23       2.6
Cm         8    24.00      11.7
P1        24    25.49      12.7
P1        24    24.46      12.8
Cm        32    24.18      13.0
P1        32    23.99      13.1
P1        32    24.05      13.2

The lowest of them:
Cm; a 13.377, b 4.035, c 21.889, α 90.0, β 100.1, γ 90.0
Na 2a 0.745 0.000 0.250
Na 2a 0.008 0.000 0.361
Na 2a 0.800 0.500 0.450
Li 2a 0.875 0.000 0.601
Li 2a 0.089 0.500 0.525
Li 2a 0.175 0.000 0.680
Ga 2a 0.865 0.000 0.047
Ga 2a 0.982 0.500 0.772
Ga 2a 0.079 0.500 0.911
Cu 2a 0.662 0.500 0.075
Cu 2a 0.992 0.500 0.176
Cu 2a 0.279 0.500 0.826
Br 2a 0.062 0.000 0.235
Br 2a 0.555 0.000 0.075
Br 2a 0.855 0.500 0.332
Br 2a 0.805 0.500 0.161
Br 2a 0.242 0.000 0.575
Br 2a 0.146 0.500 0.420
Br 2a 0.045 0.500 0.655
Br 2a 0.955 0.000 0.504
Br 2a 0.418 0.500 0.910
Br 2a 0.338 0.500 0.717
Br 2a 0.228 0.000 0.978
Br 2a 0.173 0.000 0.803
Na has 6 Br at 2.80–3.33 Å; Li has 4 or 6 Br at 2.54–3.02 Å (uncounted ones from 3.12); Ga has 5 to 7 Br at 2.83–3.50 Å; Cu has 4 Br at 2.37–2.64 Å.

The lowest states of the two searches for Na4Li3Ga3Cu4Br14, in the potential:
group  atoms  Å³/atom  meV/atom
P21       56    25.49       0.0
P1        56    25.47       0.4
P1        56    25.45       0.6
P1        56    25.39       1.2
P1        56    25.48       1.8
P1        56    25.43       2.4
P1        28    24.73      17.5
P1        28    24.73      17.7
P1        56    24.78      18.0
P1        28    24.73      18.1
P1        28    24.63      18.1
P1        28    24.84      18.1

The lowest of them:
P1; a 9.224, b 10.600, c 16.152, α 90.0, β 90.0, γ 64.7
Na 0.649 0.470 0.326
Na 0.370 0.514 0.826
Na 0.167 0.942 0.568
Na 0.720 0.976 0.397
Na 0.114 0.501 0.415
Na 0.852 0.043 0.068
Na 0.299 0.008 0.898
Na 0.906 0.482 0.915
Li 0.142 0.137 0.353
Li 0.484 0.901 0.171
Li 0.899 0.165 0.772
Li 0.536 0.083 0.671
Li 0.877 0.847 0.853
Li 0.121 0.818 0.272
Ga 0.986 0.615 0.131
Ga 0.365 0.290 0.054
Ga 0.347 0.651 0.081
Ga 0.033 0.370 0.632
Ga 0.654 0.694 0.554
Ga 0.673 0.333 0.581
Cu 0.711 0.384 0.116
Cu 0.309 0.600 0.615
Cu 0.892 0.631 0.650
Cu 0.605 0.739 0.704
Cu 0.740 0.494 0.652
Cu 0.128 0.353 0.150
Cu 0.414 0.246 0.204
Cu 0.279 0.491 0.152
Br 0.977 0.016 0.895
Br 0.042 0.967 0.395
Br 0.421 0.711 0.948
Br 0.252 0.318 0.914
Br 0.593 0.322 0.993
Br 0.599 0.274 0.448
Br 0.768 0.667 0.414
Br 0.427 0.662 0.492
Br 0.981 0.278 0.055
Br 0.039 0.706 0.555
Br 0.298 0.562 0.295
Br 0.851 0.837 0.215
Br 0.421 0.060 0.295
Br 0.721 0.422 0.795
Br 0.168 0.147 0.716
Br 0.598 0.925 0.795
Br 0.685 0.227 0.220
Br 0.205 0.905 0.141
Br 0.000 0.362 0.284
Br 0.335 0.757 0.719
Br 0.815 0.079 0.641
Br 0.019 0.623 0.784
Br 0.872 0.733 0.997
Br 0.506 0.029 0.043
Br 0.626 0.625 0.160
Br 0.145 0.250 0.497
Br 0.513 0.956 0.543
Br 0.393 0.359 0.660
Na has 5 to 8 Br at 2.83–3.47 Å; Li has 4 Br at 2.44–2.65 Å; Ga has 2 or 3 Br at 2.43–2.78 Å; Cu has 1 to 4 Br at 2.40–2.48 Å; Cu–Cu contacts of 2.41–2.50 Å; Ga–Cu contacts of 2.35 Å.

The lowest states of the two searches for Na4Li3Ga4Cu4Br15, in the potential:
group  atoms  Å³/atom  meV/atom
P1        60    25.44       0.0
P1        60    26.09       1.8
P1        60    26.18       2.3
P1        60    25.83       2.4
P1        60    25.71       2.5
P1        60    26.21       3.1
P1        60    24.92      14.6
P1        60    24.87      15.3
P1        60    24.95      15.8
P1        60    25.29      16.2
P1        60    25.28      16.4
P1        60    24.99      16.6

The lowest of them:
P1; a 10.980, b 11.455, c 13.753, α 90.6, β 93.8, γ 117.7
Na 0.263 0.590 0.650
Na 0.572 0.280 0.353
Na 0.594 0.943 0.664
Na 0.989 0.060 0.779
Na 0.132 0.801 0.914
Na 0.362 0.238 0.089
Na 0.007 0.879 0.278
Na 0.749 0.619 0.036
Li 0.547 0.898 0.942
Li 0.347 0.528 0.882
Li 0.059 0.421 0.973
Li 0.774 0.979 0.422
Li 0.562 0.588 0.513
Li 0.946 0.682 0.568
Ga 0.841 0.154 0.162
Ga 0.173 0.222 0.507
Ga 0.684 0.312 0.642
Ga 0.393 0.133 0.790
Ga 0.712 0.626 0.767
Ga 0.105 0.553 0.340
Ga 0.417 0.930 0.213
Ga 0.509 0.596 0.258
Cu 0.655 0.239 0.818
Cu 0.548 0.378 0.771
Cu 0.871 0.285 0.720
Cu 0.366 0.713 0.326
Cu 0.436 0.726 0.155
Cu 0.251 0.512 0.225
Cu 0.812 0.471 0.776
Cu 0.210 0.710 0.195
Br 0.106 0.359 0.803
Br 0.374 0.904 0.796
Br 0.526 0.707 0.789
Br 0.877 0.407 0.265
Br 0.308 0.069 0.264
Br 0.601 0.459 0.188
Br 0.978 0.102 0.324
Br 0.036 0.749 0.117
Br 0.658 0.827 0.087
Br 0.784 0.771 0.623
Br 0.736 0.464 0.507
Br 0.193 0.046 0.664
Br 0.870 0.808 0.887
Br 0.862 0.118 0.596
Br 0.222 0.087 0.918
Br 0.387 0.414 0.377
Br 0.086 0.744 0.422
Br 0.632 0.063 0.320
Br 0.277 0.655 0.997
Br 0.151 0.328 0.113
Br 0.503 0.059 0.065
Br 0.410 0.417 0.639
Br 0.032 0.635 0.726
Br 0.508 0.125 0.551
Br 0.489 0.431 0.935
Br 0.833 0.425 0.952
Br 0.746 0.087 0.856
Br 0.726 0.738 0.360
Br 0.081 0.436 0.491
Br 0.451 0.754 0.493
Na has 5 to 7 Br at 2.78–3.30 Å; Li has 4 or 6 Br at 2.38–3.12 Å; Ga has 2 to 6 Br at 2.38–3.38 Å (uncounted ones from 3.40); Cu has 1 to 3 Br at 2.35–2.84 Å; Cu–Cu contacts of 2.39–2.51 Å; Ga–Cu contacts of 2.41 Å.

The lowest states of the two searches for Na4Li4Ga3Cu4Br15, in the potential:
group  atoms  Å³/atom  meV/atom
P1        60    25.51       0.0
P1        60    25.53       2.0
P1        60    25.49       3.0
P1        60    25.68       3.6
P1        60    25.37       4.5
P1        60    25.41       4.9
P1        60    24.65      25.7
P1        60    24.74      25.7
P1        60    24.89      26.2
P1        60    24.81      26.6
P1        60    24.82      26.9
P1        60    24.80      26.9

The lowest of them:
P1; a 9.785, b 9.859, c 16.072, α 93.6, β 98.1, γ 91.9
Na 0.095 0.435 0.482
Na 0.986 0.623 0.197
Na 0.383 0.819 0.342
Na 0.246 0.918 0.104
Na 0.695 0.911 0.972
Na 0.457 0.110 0.692
Na 0.927 0.296 0.799
Na 0.694 0.420 0.600
Li 0.119 0.931 0.480
Li 0.268 0.382 0.208
Li 0.501 0.590 0.125
Li 0.791 0.724 0.402
Li 0.638 0.419 0.953
Li 0.725 0.759 0.740
Li 0.933 0.049 0.616
Li 0.278 0.258 0.954
Ga 0.693 0.355 0.297
Ga 0.880 0.265 0.089
Ga 0.980 0.015 0.250
Ga 0.166 0.859 0.803
Ga 0.368 0.738 0.594
Ga 0.433 0.499 0.757
Cu 0.873 0.233 0.240
Cu 0.871 0.115 0.372
Cu 0.660 0.213 0.146
Cu 0.702 0.044 0.258
Cu 0.352 0.730 0.747
Cu 0.350 0.613 0.882
Cu 0.145 0.717 0.649
Cu 0.148 0.596 0.779
Br 0.063 0.395 0.292
Br 0.559 0.975 0.131
Br 0.796 0.470 0.442
Br 0.461 0.343 0.328
Br 0.663 0.950 0.390
Br 0.287 0.650 0.183
Br 0.133 0.236 0.079
Br 0.949 0.878 0.112
Br 0.869 0.500 0.042
Br 0.234 0.046 0.270
Br 0.025 0.161 0.496
Br 0.484 0.341 0.074
Br 0.012 0.807 0.342
Br 0.694 0.600 0.245
Br 0.303 0.619 0.452
Br 0.542 0.893 0.796
Br 0.017 0.475 0.659
Br 0.280 0.980 0.937
Br 0.933 0.839 0.844
Br 0.141 0.482 0.910
Br 0.740 0.159 0.666
Br 0.619 0.712 0.589
Br 0.399 0.369 0.620
Br 0.368 0.968 0.529
Br 0.701 0.515 0.787
Br 0.541 0.664 0.985
Br 0.960 0.808 0.562
Br 0.445 0.290 0.843
Br 0.140 0.080 0.733
Br 0.793 0.175 0.940
Na has 5 or 6 Br at 2.78–3.39 Å; Li has 4 to 6 Br at 2.41–3.02 Å; Ga has 3 Br at 2.40–2.60 Å; Cu has 1 or 2 Br at 2.33–2.69 Å; Ga–Cu contacts of 2.41 Å; Cu–Cu contacts of 2.35–2.49 Å.

The lowest states of the two searches for Na3Li3Ga3Cu4Br13, in the potential:
group  atoms  Å³/atom  meV/atom
P1        52    25.29       0.0
P1        52    25.13       0.3
P1        52    25.35       1.7
P1        52    25.07       1.7
P1        52    25.48       2.5
P1        52    25.22       2.6
P1        52    25.31      11.9
P1        52    25.51      16.9
P1        52    25.87      17.1
P1        52    25.50      17.2
P1        52    25.57      17.2
P1        52    25.48      17.7

The lowest of them:
P1; a 6.823, b 10.578, c 18.359, α 89.1, β 89.1, γ 83.1
Na 0.646 0.184 0.267
Na 0.252 0.974 0.377
Na 0.116 0.672 0.197
Na 0.632 0.308 0.730
Na 0.146 0.525 0.913
Na 0.123 0.964 0.680
Li 0.688 0.677 0.387
Li 0.809 0.104 0.466
Li 0.203 0.247 0.145
Li 0.216 0.085 0.862
Li 0.659 0.552 0.038
Li 0.762 0.629 0.700
Ga 0.621 0.914 0.129
Ga 0.581 0.235 0.963
Ga 0.119 0.419 0.354
Ga 0.136 0.320 0.595
Ga 0.082 0.732 0.524
Ga 0.659 0.830 0.891
Cu 0.248 0.581 0.429
Cu 0.279 0.351 0.471
Cu 0.808 0.088 0.055
Cu 0.013 0.504 0.511
Cu 0.770 0.035 0.917
Cu 0.810 0.860 0.011
Cu 0.335 0.530 0.562
Cu 0.517 0.013 0.007
Br 0.350 0.719 0.338
Br 0.980 0.662 0.046
Br 0.844 0.255 0.136
Br 0.854 0.903 0.229
Br 0.814 0.388 0.937
Br 0.329 0.393 0.243
Br 0.504 0.703 0.144
Br 0.362 0.375 0.045
Br 0.843 0.534 0.289
Br 0.351 0.038 0.204
Br 0.981 0.203 0.355
Br 0.866 0.864 0.428
Br 0.666 0.510 0.489
Br 0.894 0.098 0.802
Br 0.477 0.170 0.424
Br 0.430 0.566 0.683
Br 0.376 0.167 0.653
Br 0.315 0.884 0.535
Br 0.907 0.701 0.818
Br 0.883 0.169 0.588
Br 0.851 0.805 0.622
Br 0.433 0.915 0.793
Br 0.985 0.421 0.706
Br 0.452 0.676 0.938
Br 0.364 0.292 0.854
Br 0.164 0.019 0.996
Na has 6 Br at 2.79–3.37 Å; Li has 4 or 5 Br at 2.43–2.92 Å; Ga has 3 Br at 2.41–2.59 Å; Cu has 1 or 2 Br at 2.35–2.67 Å; Cu–Cu contacts of 2.39–2.50 Å.

The lowest states of the two searches for Na4Li3Ga3Cu3Br13, in the potential:
group  atoms  Å³/atom  meV/atom
P1        52    24.89       0.0
P1        52    24.95       0.2
P1        52    24.90       0.9
P1        52    25.07       1.0
P1        52    24.86       1.1
P1        52    24.93       1.5
P1        26    24.98       2.6
P1        26    25.07       2.7
P1        26    25.57       3.0
P1        52    25.15       3.4
P1        26    24.75       3.6
P1        26    24.85       3.7

The lowest of them:
P1; a 10.766, b 10.793, c 12.475, α 69.7, β 78.3, γ 73.5
Na 0.145 0.682 0.192
Na 0.443 0.836 0.992
Na 0.252 0.013 0.233
Na 0.684 0.454 0.079
Na 0.099 0.928 0.853
Na 0.609 0.923 0.349
Na 0.419 0.072 0.627
Na 0.726 0.226 0.408
Li 0.352 0.524 0.948
Li 0.578 0.155 0.025
Li 0.116 0.167 0.468
Li 0.395 0.306 0.265
Li 0.949 0.645 0.856
Li 0.907 0.068 0.129
Ga 0.165 0.261 0.889
Ga 0.836 0.541 0.467
Ga 0.652 0.687 0.724
Ga 0.945 0.817 0.503
Ga 0.175 0.463 0.544
Ga 0.283 0.771 0.582
Cu 0.093 0.401 0.133
Cu 0.539 0.338 0.722
Cu 0.751 0.971 0.819
Cu 0.829 0.309 0.788
Cu 0.487 0.568 0.390
Cu 0.739 0.749 0.151
Br 0.952 0.310 0.071
Br 0.322 0.270 0.077
Br 0.317 0.477 0.720
Br 0.596 0.415 0.883
Br 0.554 0.674 0.520
Br 0.945 0.484 0.751
Br 0.876 0.820 0.242
Br 0.271 0.723 0.362
Br 0.168 0.960 0.052
Br 0.528 0.921 0.148
Br 0.525 0.093 0.820
Br 0.838 0.085 0.931
Br 0.755 0.302 0.611
Br 0.141 0.173 0.664
Br 0.098 0.408 0.324
Br 0.440 0.339 0.457
Br 0.411 0.560 0.124
Br 0.712 0.520 0.289
Br 0.731 0.721 0.962
Br 0.104 0.630 0.985
Br 0.950 0.880 0.711
Br 0.381 0.800 0.791
Br 0.346 0.058 0.412
Br 0.684 0.961 0.539
Br 0.648 0.189 0.207
Br 0.994 0.066 0.375
Na has 6 Br at 2.82–3.10 Å; Li has 4 to 6 Br at 2.48–3.10 Å (uncounted ones from 3.16); Ga has 3 to 6 Br at 2.75–3.41 Å (uncounted ones from 3.47); Cu has 4 Br at 2.40–2.70 Å.
